# Inelastic neutron scattering: Lu2Cr3I12F3, polymorph S8

The nominal charges in Lu2Cr3I12F3 are Lu +3, Cr +3, I -1 and F -1.

Inelastic neutron scattering of polymorph S8: peaks of a powder's coherent one-phonon spectrum at 20 K, from the learned potential's phonons, averaged over Q from 2 to 10 1/Å
A peak is a bin, 0.73 meV wide, that stands over three combined standard errors above the dip between it and any higher one. The search starts after the first bin that lies wholly above 0.1 THz, and at most the ten highest are listed.
| Energy (meV) | THz | S (fm² per meV and atom) | Standard error of S over ten batches of directions |
| --- | --- | --- | --- |
| 2.6 | 0.62 | 0.2721 | ±0.0071 |
| 5.5 | 1.32 | 0.1718 | ±0.0026 |
| 11.3 | 2.73 | 0.0909 | ±0.0020 |
| 13.5 | 3.26 | 0.1522 | ±0.0023 |
| 15.7 | 3.79 | 0.0880 | ±0.0010 |
| 17.9 | 4.32 | 0.0880 | ±0.0009 |
| 21.5 | 5.20 | 0.0319 | ±0.0007 |
| 39.8 | 9.61 | 0.0372 | ±0.0011 |
| 43.4 | 10.49 | 0.0534 | ±0.0006 |
| 54.3 | 13.14 | 0.0447 | ±0.0009 |

Limits and warnings
The bars cover the sampling alone. Incoherent scattering, absorption, scattering by several phonons and the modes' widths are left out, as is which Q and E an instrument can reach.
No separate long-range electric term is added to the phonons, so the splitting of longitudinal from transverse optical modes is missing at Γ and rough near it.
The potential has no spins, and magnetic scattering is left out.

Wall time and hardware
The phonons, the pair distributions and the neutron spectra together, in the learned potential, for S8 (40 atoms in the cell): 28 s on one H100 and 20 CPU cores, both shared with up to five other calculations.
